# Valence photoemission: ThMn3Re2, polymorph F1 (part 2 of 2)

Calculated with VASP (r²SCAN).

ThMn3Re2 is treated as an alloy, with no charges.

## Mn2Re, a competing phase

The peaks at 1.5 keV are below. A peak's place in LAK is the energy that has the same share of the electrons above it.

| Phase | Binding energy (eV) | In LAK (eV) | Height (b/eV per atom) | Made of |
| --- | --- | --- | --- | --- |
| Mn2Re | 0.8 ± 0.1 | 0.9 | 940 | Re d 63%, Mn d 29% |
| Mn2Re | 3.2 ± 0.2 | 3.4 | 1290 | Re d 69%, Mn d 20% |
| Mn2Re | 5.4 ± 0.2 | 5.6 | 740 | Re d 62%, Mn s 14%, Mn d 12% |

## Wall times

Each is the whole time from the start to the converged result. Like runs can differ several times over from one machine to another.

```
VASP, r²SCAN, valence states, ThMn3Re2 (F1-1), 36 atoms, 500 eV, 8×5×3 k-points: 149.3 min on 60 virtual CPU cores (AMD EPYC)
VASP, r²SCAN, valence states, Mn2Re, 12 atoms, 500 eV, 9×9×5 k-points: 5.0 min on 16 virtual CPU cores (AMD EPYC)
VASP, LAK, valence states, Mn2Re, 12 atoms, 500 eV, 9×9×5 k-points: 16.6 min on 16 virtual CPU cores (AMD EPYC)
```
